# A search under pressure: LiLaYGe3Se9Cl

DFT here is VASP in r²SCAN+rVV10.

P1 at 0.5 GPa, as DFT relaxed it:
P1; a 7.145, b 10.779, c 11.425, α 105.9, β 91.6, γ 90.5
Li 0.087 0.936 0.838
Li 0.590 0.437 0.338
La 0.762 0.603 0.073
La 0.240 0.380 0.927
Y 0.256 0.092 0.563
Y 0.755 0.888 0.438
Ge 0.106 0.411 0.509
Ge 0.206 0.758 0.504
Ge 0.780 0.220 0.491
Ge 0.605 0.920 0.015
Ge 0.705 0.259 0.009
Ge 0.278 0.726 0.989
Se 0.951 0.781 0.628
Se 0.816 0.892 0.168
Se 0.471 0.870 0.606
Se 0.279 0.958 0.062
Se 0.867 0.112 0.634
Se 0.745 0.037 0.892
Se 0.530 0.100 0.382
Se 0.054 0.202 0.368
Se 0.139 0.874 0.361
Se 0.447 0.278 0.130
Se 0.318 0.372 0.655
Se 0.963 0.368 0.122
Se 0.782 0.452 0.560
Se 0.348 0.616 0.134
Se 0.243 0.534 0.390
Se 0.031 0.612 0.871
Se 0.555 0.712 0.870
Se 0.650 0.372 0.861
Cl 0.259 0.114 0.809
Cl 0.734 0.635 0.331
Li has 4 Se/Cl at 2.38–2.82 Å; La has 7 Se/Cl at 2.82–3.21 Å; Y has 7 Se/Cl at 2.67–3.14 Å; Ge has 4 Se at 2.31–2.43 Å.

VASP's OSZICAR for P1 at 0.5 GPa, and the stress from its OUTCAR, to which the script adds a correction for the finite basis (the Pulay stress):
       N       E                     dE             d eps       ncg     rms          rms(c)
DAV:   1    -0.488674417369E+03   -0.48867E+03   -0.66842E+00  5384   0.162E+01    0.300E+00
DAV:   2    -0.488612998375E+03    0.61419E-01   -0.76361E-01  6192   0.745E+00    0.250E+00
DAV:   3    -0.488617635278E+03   -0.46369E-02   -0.24855E-01  6552   0.250E+00    0.195E+00
DAV:   4    -0.488619091787E+03   -0.14565E-02   -0.28226E-02  6576   0.101E+00    0.113E+00
DAV:   5    -0.488620411166E+03   -0.13194E-02   -0.20751E-02  6376   0.882E-01    0.383E-01
DAV:   6    -0.488620341322E+03    0.69843E-04   -0.49610E-03  6536   0.434E-01    0.281E-01
DAV:   7    -0.488620379689E+03   -0.38367E-04   -0.82269E-04  6552   0.156E-01    0.159E-01
DAV:   8    -0.488620390486E+03   -0.10797E-04   -0.13819E-04  5736   0.856E-02    0.112E-01
DAV:   9    -0.488620360271E+03    0.30215E-04   -0.21385E-05  3160   0.647E-02    0.239E-02
DAV:  10    -0.488620361320E+03   -0.10484E-05   -0.29981E-05  3136   0.470E-02
   1 F= -.48862036E+03 E0= -.48862036E+03  d E =-.644387E-35
  in kB       4.50672     4.59925     4.97720     0.02064     0.26136    -0.24790
  external pressure =        4.69 kB  Pullay stress =        0.00 kB

P2 at 0.5 GPa, as DFT relaxed it:
P1; a 7.497, b 9.603, c 12.796, α 110.9, β 94.9, γ 97.0
Li 0.345 0.908 0.573
Li 0.843 0.896 0.076
La 0.243 0.474 0.583
La 0.736 0.548 0.425
Y 0.739 0.469 0.074
Y 0.245 0.546 0.934
Ge 0.267 0.093 0.341
Ge 0.978 0.749 0.724
Ge 0.988 0.265 0.272
Ge 0.769 0.101 0.845
Ge 0.486 0.750 0.219
Ge 0.482 0.268 0.779
Se 0.993 0.849 0.584
Se 0.507 0.273 0.463
Se 0.266 0.745 0.808
Se 0.173 0.102 0.158
Se 0.118 0.517 0.366
Se 0.774 0.860 0.855
Se 0.693 0.268 0.201
Se 0.994 0.160 0.419
Se 0.854 0.490 0.636
Se 0.480 0.848 0.079
Se 0.004 0.287 0.969
Se 0.785 0.744 0.287
Se 0.673 0.112 0.663
Se 0.606 0.522 0.873
Se 0.279 0.854 0.351
Se 0.183 0.271 0.716
Se 0.498 0.166 0.926
Se 0.371 0.489 0.133
Cl 0.500 0.708 0.566
Cl 0.999 0.685 0.054
Li has 4 Se/Cl at 2.34–2.83 Å; La has 7 Se/Cl at 2.82–3.23 Å; Y has 7 Se/Cl at 2.68–3.09 Å; Ge has 4 Se at 2.31–2.43 Å.

VASP's OSZICAR for P2 at 0.5 GPa, and the stress from its OUTCAR, to which the script adds a correction for the finite basis (the Pulay stress):
       N       E                     dE             d eps       ncg     rms          rms(c)
DAV:   1    -0.488658830483E+03   -0.48866E+03   -0.67357E+00  5320   0.164E+01    0.300E+00
DAV:   2    -0.488608094779E+03    0.50736E-01   -0.85333E-01  6352   0.753E+00    0.267E+00
DAV:   3    -0.488607485980E+03    0.60880E-03   -0.17454E-01  6480   0.214E+00    0.199E+00
DAV:   4    -0.488606636019E+03    0.84996E-03   -0.33716E-02  6552   0.130E+00    0.918E-01
DAV:   5    -0.488608183953E+03   -0.15479E-02   -0.17278E-02  6536   0.666E-01    0.303E-01
DAV:   6    -0.488608278253E+03   -0.94300E-04   -0.33400E-03  6504   0.357E-01    0.306E-01
DAV:   7    -0.488608314178E+03   -0.35924E-04   -0.51327E-04  6576   0.120E-01    0.259E-01
DAV:   8    -0.488608312520E+03    0.16572E-05   -0.87197E-05  4928   0.751E-02
   1 F= -.48860831E+03 E0= -.48860831E+03  d E =-.369650E-32
  in kB       5.65065     5.98802     6.02779     0.07480    -0.33895     0.23129
  external pressure =        5.89 kB  Pullay stress =        0.00 kB

P3 at 0.5 GPa, as DFT relaxed it:
P1; a 6.668, b 7.595, c 9.504, α 112.7, β 103.6, γ 96.3
Li 0.483 0.199 0.125
La 0.149 0.275 0.663
Y 0.111 0.625 0.355
Ge 0.783 0.468 0.926
Ge 0.995 0.762 0.738
Ge 0.010 0.988 0.210
Se 0.144 0.503 0.018
Se 0.305 0.677 0.688
Se 0.064 0.033 0.988
Se 0.319 0.002 0.398
Se 0.534 0.188 0.857
Se 0.866 0.256 0.331
Se 0.735 0.474 0.673
Se 0.722 0.721 0.147
Se 0.856 0.874 0.548
Cl 0.425 0.456 0.334
Li has 4 Se/Cl at 2.33–2.71 Å; La has 7 Se at 3.01–3.30 Å; Y has 7 Se/Cl at 2.59–3.21 Å; Ge has 4 Se at 2.30–2.41 Å.

VASP's OSZICAR for P3 at 0.5 GPa, and the stress from its OUTCAR, to which the script adds a correction for the finite basis (the Pulay stress):
       N       E                     dE             d eps       ncg     rms          rms(c)
DAV:   1    -0.244176223314E+03   -0.24418E+03   -0.32457E+00  7488   0.140E+01    0.228E+00
DAV:   2    -0.244142396672E+03    0.33827E-01   -0.32631E-01  8416   0.580E+00    0.205E+00
DAV:   3    -0.244138976878E+03    0.34198E-02   -0.49056E-02  8232   0.147E+00    0.121E+00
DAV:   4    -0.244139421964E+03   -0.44509E-03   -0.14140E-02  7992   0.836E-01    0.417E-01
DAV:   5    -0.244140247178E+03   -0.82521E-03   -0.39007E-03  7944   0.368E-01    0.170E-01
DAV:   6    -0.244140203814E+03    0.43364E-04   -0.32800E-04  8200   0.138E-01    0.141E-01
DAV:   7    -0.244140228538E+03   -0.24724E-04   -0.16419E-04  6080   0.590E-02    0.286E-02
DAV:   8    -0.244140220833E+03    0.77049E-05   -0.18083E-05  5328   0.606E-02    0.153E-02
DAV:   9    -0.244140222019E+03   -0.11855E-05   -0.16585E-05  4936   0.326E-02
   1 F= -.24414022E+03 E0= -.24414022E+03  d E =-.944508E-30
  in kB       4.60940     4.82982     4.77863    -0.09171     0.02442     0.07501
  external pressure =        4.74 kB  Pullay stress =        0.00 kB

GeSe2 at 0.5 GPa, as DFT relaxed it:
I-42d; a 5.716, b 5.716, c 9.725, α 90.0, β 90.0, γ 90.0
Ge 4b 0.500 0.500 0.000
Se 8d 0.247 0.250 0.125
Ge has 4 Se at 2.37 Å.

VASP's OSZICAR for GeSe2 at 0.5 GPa, and the stress from its OUTCAR, to which the script adds a correction for the finite basis (the Pulay stress):
       N       E                     dE             d eps       ncg     rms          rms(c)
DAV:   1    -0.853510551137E+02   -0.85351E+02   -0.10565E+00  2016   0.119E+01    0.938E-01
DAV:   2    -0.853394525127E+02    0.11603E-01   -0.80855E-02  2040   0.358E+00    0.499E-01
DAV:   3    -0.853394900150E+02   -0.37502E-04   -0.21112E-02  2192   0.157E+00    0.259E-01
DAV:   4    -0.853398090242E+02   -0.31901E-03   -0.18587E-03  2008   0.263E-01    0.135E-01
DAV:   5    -0.853398006264E+02    0.83978E-05   -0.25406E-04  2344   0.151E-01    0.181E-02
DAV:   6    -0.853397954988E+02    0.51276E-05   -0.75803E-06  1808   0.486E-02    0.900E-03
DAV:   7    -0.853397925558E+02    0.29430E-05   -0.20094E-06  1104   0.181E-02    0.123E-03
DAV:   8    -0.853397919903E+02    0.56548E-06   -0.48516E-07  1152   0.988E-03
   1 F= -.85339792E+02 E0= -.85339792E+02  d E =-.948889E-24
  in kB       3.27361     3.27361     3.28290     0.00000     0.00000    -0.00000
  external pressure =        3.28 kB  Pullay stress =        0.00 kB

LiLa3GeSe7 at 0.5 GPa, as DFT relaxed it:
P63; a 10.751, b 10.751, c 6.057, α 90.0, β 90.0, γ 120.0
Li 2a 0.000 0.000 0.114
La 6c 0.772 0.642 0.373
Ge 2b 0.667 0.333 0.957
Se 2b 0.667 0.333 0.575
Se 6c 0.090 0.843 0.356
Se 6c 0.899 0.481 0.108
Li has 6 Se at 2.75–2.80 Å; La has 8 Se at 2.99–3.30 Å; Ge has 4 Se at 2.32–2.37 Å.

VASP's OSZICAR for LiLa3GeSe7 at 0.5 GPa, and the stress from its OUTCAR, to which the script adds a correction for the finite basis (the Pulay stress):
       N       E                     dE             d eps       ncg     rms          rms(c)
DAV:   1    -0.454034207052E+03   -0.45403E+03   -0.46730E+01  4264   0.576E+01    0.129E+01
DAV:   2    -0.452166753555E+03    0.18675E+01   -0.90082E+00  4464   0.288E+01    0.963E+00
DAV:   3    -0.451698002708E+03    0.46875E+00   -0.16863E+00  4464   0.141E+01    0.938E+00
DAV:   4    -0.451495333956E+03    0.20267E+00   -0.15297E+00  4344   0.122E+01    0.166E+00
DAV:   5    -0.451529837805E+03   -0.34504E-01   -0.69763E-01  4464   0.104E+01    0.174E+00
DAV:   6    -0.451555511749E+03   -0.25674E-01   -0.27889E-01  4432   0.729E+00    0.181E+00
DAV:   7    -0.451560810501E+03   -0.52988E-02   -0.82685E-02  4392   0.404E+00    0.170E+00
DAV:   8    -0.451571855805E+03   -0.11045E-01   -0.55090E-02  4464   0.242E+00    0.150E+00
DAV:   9    -0.451572012124E+03   -0.15632E-03   -0.15121E-02  4304   0.188E+00    0.148E+00
DAV:  10    -0.451558267409E+03    0.13745E-01   -0.12372E-02  4272   0.155E+00    0.626E-01
DAV:  11    -0.451563673259E+03   -0.54059E-02   -0.20974E-01  4264   0.337E+00    0.179E+00
DAV:  12    -0.451557014924E+03    0.66583E-02   -0.38216E-02  4432   0.215E+00    0.168E+00
DAV:  13    -0.451555678147E+03    0.13368E-02   -0.67792E-03  4408   0.921E-01    0.123E+00
DAV:  14    -0.451555549962E+03    0.12819E-03   -0.17845E-03  4464   0.544E-01    0.939E-01
DAV:  15    -0.451554233243E+03    0.13167E-02   -0.73210E-03  4408   0.716E-01    0.366E-01
DAV:  16    -0.451554392957E+03   -0.15971E-03   -0.12833E-03  4392   0.433E-01    0.237E-01
DAV:  17    -0.451554403062E+03   -0.10105E-04   -0.17163E-03  4368   0.377E-01    0.101E-01
DAV:  18    -0.451554448083E+03   -0.45021E-04   -0.39009E-04  4224   0.223E-01    0.158E-01
DAV:  19    -0.451554475572E+03   -0.27489E-04   -0.11552E-04  3520   0.136E-01    0.182E-01
DAV:  20    -0.451554445366E+03    0.30206E-04   -0.25487E-05  2440   0.107E-01    0.922E-02
DAV:  21    -0.451554429104E+03    0.16262E-04   -0.45638E-04  4080   0.190E-01    0.167E-01
DAV:  22    -0.451554440489E+03   -0.11385E-04   -0.87665E-05  3224   0.121E-01    0.219E-01
DAV:  23    -0.451554430663E+03    0.98263E-05   -0.71298E-06  2088   0.712E-02    0.145E-01
DAV:  24    -0.451554422229E+03    0.84340E-05   -0.64679E-06  2088   0.566E-02    0.793E-02
DAV:  25    -0.451554420434E+03    0.17948E-05   -0.46963E-06  2088   0.637E-02
   1 F= -.45155442E+03 E0= -.45155442E+03  d E =-.395469E-11
  in kB       3.20671     3.20671     6.89893    -0.00000     0.00000     0.00000
  external pressure =        4.44 kB  Pullay stress =        0.00 kB

Y2Se3 at 0.5 GPa, as DFT relaxed it:
Pnma; a 11.078, b 4.008, c 10.914, α 90.0, β 90.0, γ 90.0
Y 4c 0.306 0.750 0.998
Y 4c 0.987 0.750 0.188
Se 4c 0.226 0.750 0.304
Se 4c 0.881 0.750 0.944
Se 4c 0.545 0.750 0.874
Y has 7 or 8 Se at 2.86–3.46 Å.

VASP's OSZICAR for Y2Se3 at 0.5 GPa, and the stress from its OUTCAR, to which the script adds a correction for the finite basis (the Pulay stress):
       N       E                     dE             d eps       ncg     rms          rms(c)
DAV:   1    -0.374470077382E+03   -0.37447E+03   -0.57752E+00  3728   0.766E+00    0.213E+00
DAV:   2    -0.374325079469E+03    0.14500E+00   -0.46521E-01  4460   0.168E+00    0.124E+00
DAV:   3    -0.374316653686E+03    0.84258E-02   -0.81325E-02  4472   0.636E-01    0.172E+00
DAV:   4    -0.374318247055E+03   -0.15934E-02   -0.27217E-03  4824   0.127E-01    0.137E+00
DAV:   5    -0.374317970242E+03    0.27681E-03   -0.18526E-02  4488   0.384E-01    0.687E-01
DAV:   6    -0.374317808261E+03    0.16198E-03   -0.11931E-03  4328   0.934E-02    0.207E-01
DAV:   7    -0.374317803976E+03    0.42847E-05   -0.10165E-04  4496   0.235E-02    0.141E-01
DAV:   8    -0.374317806408E+03   -0.24317E-05   -0.25683E-05  3792   0.132E-02
   1 F= -.37431781E+03 E0= -.37431781E+03  d E =-.224623E-13
  in kB       4.83425     3.39361     5.20614     0.00000     0.00000     0.00000
  external pressure =        4.48 kB  Pullay stress =        0.00 kB

LaCl3 at 0.5 GPa, as DFT relaxed it:
P63/m; a 7.418, b 7.418, c 4.363, α 90.0, β 90.0, γ 120.0
La 2c 0.667 0.333 0.750
Cl 6h 0.616 0.914 0.750
La has 9 Cl at 2.94 Å.

VASP's OSZICAR for LaCl3 at 0.5 GPa, and the stress from its OUTCAR, to which the script adds a correction for the finite basis (the Pulay stress):
       N       E                     dE             d eps       ncg     rms          rms(c)
DAV:   1    -0.115824684713E+03   -0.11582E+03   -0.32487E+00  2128   0.235E+01    0.355E+00
DAV:   2    -0.115759001838E+03    0.65683E-01   -0.29397E-01  2096   0.659E+00    0.184E+00
DAV:   3    -0.115740368701E+03    0.18633E-01   -0.12009E-01  2200   0.441E+00    0.157E+00
DAV:   4    -0.115741290711E+03   -0.92201E-03   -0.26789E-02  2112   0.177E+00    0.121E+00
DAV:   5    -0.115740673878E+03    0.61683E-03   -0.16377E-03  2112   0.700E-01    0.764E-01
DAV:   6    -0.115740495437E+03    0.17844E-03   -0.13083E-03  2176   0.413E-01    0.247E-01
DAV:   7    -0.115740537266E+03   -0.41829E-04   -0.18873E-04  2040   0.111E-01    0.122E-01
DAV:   8    -0.115740573522E+03   -0.36255E-04   -0.12220E-04  2216   0.934E-02    0.356E-02
DAV:   9    -0.115740576011E+03   -0.24899E-05   -0.17064E-05  1464   0.623E-02    0.241E-02
DAV:  10    -0.115740576044E+03   -0.32349E-07   -0.25765E-05  1616   0.359E-02    0.133E-02
DAV:  11    -0.115740576016E+03    0.28251E-07   -0.12455E-06  1008   0.317E-02
   1 F= -.11574058E+03 E0= -.11574058E+03  d E =-.868375E-26
  in kB       4.41820     4.41820     4.70913    -0.00000     0.00000     0.00000
  external pressure =        4.52 kB  Pullay stress =        0.00 kB

LiCl at 0.5 GPa, as DFT relaxed it:
Fm-3m; a 5.062, b 5.062, c 5.062, α 90.0, β 90.0, γ 90.0
Li 4b 0.500 0.000 0.000
Cl 4a 0.000 0.000 0.000
Li has 6 Cl at 2.53 Å.

VASP's OSZICAR for LiCl at 0.5 GPa, and the stress from its OUTCAR, to which the script adds a correction for the finite basis (the Pulay stress):
       N       E                     dE             d eps       ncg     rms          rms(c)
DAV:   1    -0.140441765986E+02   -0.14044E+02   -0.30686E-01  1888   0.232E+00    0.124E+00
DAV:   2    -0.140397089684E+02    0.44676E-02   -0.19867E-02  2624   0.399E-01    0.816E-01
DAV:   3    -0.140402284605E+02   -0.51949E-03   -0.69523E-03  2288   0.233E-01    0.265E-01
DAV:   4    -0.140403586614E+02   -0.13020E-03   -0.38291E-04  2240   0.713E-02    0.112E-01
DAV:   5    -0.140404043221E+02   -0.45661E-04   -0.65178E-05  2288   0.429E-02    0.183E-02
DAV:   6    -0.140404035811E+02    0.74105E-06   -0.78636E-07  2496   0.421E-03    0.627E-03
DAV:   7    -0.140404034506E+02    0.13048E-06   -0.60438E-08  1840   0.111E-03
   1 F= -.14040403E+02 E0= -.14040403E+02  d E =-.142853E-14
  in kB       4.46787     4.46787     4.46787     0.00000    -0.00000     0.00000
  external pressure =        4.47 kB  Pullay stress =        0.00 kB
